# Powder patterns and thermal motion: NaZn2AsSe, polymorph F2-2

DFT here is VASP in r²SCAN+rVV10.

The nominal charges in NaZn2AsSe are Na +1, Zn +2, As -3 and Se -2.

Conventional cell of polymorph F2-2 at 300 K, from DFT's static cell and the learned potential's expansion by zero-point and thermal motion together
| Space group | a (Å) | b | c | α (°) | β | γ |
| --- | --- | --- | --- | --- | --- | --- |
| Cm | 7.125 | 4.113 | 44.155 | 90.0 | 93.1 | 90.0 |

Its highest X-ray peaks from 2θ = 3.1° to 70°, simulated for a wavelength of 1.5406 Å and lines 0.12° wide, each given by the reflection that adds the most at its top, and how far the learned potential's own cell would shift that
| h k l | d (Å) | 2θ (°) | Peak's height (highest = 100) | Shift in 2θ (°) |
| --- | --- | --- | --- | --- |
| 0 0 6 | 7.349 | 12.03 | 47 | −0.07 |
| 0 0 12 | 3.674 | 24.20 | 45 | −0.14 |
| 1 1 0 | 3.561 | 24.99 | 65 | −0.04 |
| 1 1 6 | 3.172 | 28.11 | 44 | −0.07 |
| 1 1 12 | 2.524 | 35.54 | 44 | −0.13 |
| 3 1 −1 | 2.057 | 43.99 | 100 | −0.08 |

Mean square displacements in F2-2 at 300 K, in the learned potential (Å²)
| Na | Zn | As | Se |
| --- | --- | --- | --- |
| 0.0218 | 0.0169 | 0.0104 | 0.0115 |

Limits and warnings
Texture, absorption, anomalous scattering and diffuse scattering are left out.
In F2-2 46% of the rms force at 600 K isn't harmonic, so its values at that temperature and above are rough.
No separate long-range electric term is added to the phonons, so the splitting of longitudinal from transverse optical modes is missing at Γ and rough near it.
